# Phonons of CrCl2 in DFT: LiCrGaCuCl6

Calculated with VASP (r²SCAN+rVV10) and phonopy.

## The displacements

| Run | Atom | Displacement (Å) | Energy above the undisplaced cell (meV) | Restoring force over displacement (eV/Å²) | Electronic steps |
| --- | --- | --- | --- | --- | --- |
| 1 | Cl 1 | −0.0105 −0.0116 −0.0124 | 0.65 | 3.410 | 22 |
| 2 | Cl 1 | −0.0105 0.0116 0.0124 | 1.50 | 6.678 | 20 |
| 3 | Cr 33 | −0.0105 −0.0116 −0.0124 | 2.20 | 11.005 | 22 |
| 4 | Cr 33 | −0.0105 0.0116 0.0124 | 1.20 | 5.978 | 20 |
| 5 | Cl 1 | 0.0105 0.0116 0.0124 | 0.72 | 3.456 | 20 |
| 6 | Cl 1 | 0.0105 −0.0116 −0.0124 | 1.26 | 7.137 | 20 |
| 7 | Cr 33 | 0.0105 0.0116 0.0124 | 2.20 | 11.026 | 19 |
| 8 | Cr 33 | 0.0105 −0.0116 −0.0124 | 1.20 | 5.956 | 20 |

## The run that the report quotes

```
DAV:  16    -0.516161562895E+03   -0.43014E-04   -0.62995E-04 16648   0.149E-01    0.751E-02
DAV:  17    -0.516161556563E+03    0.63326E-05   -0.96341E-05 16632   0.656E-02    0.417E-02
DAV:  18    -0.516161550139E+03    0.64237E-05   -0.19431E-05 11904   0.288E-02    0.230E-02
DAV:  19    -0.516161553030E+03   -0.28907E-05   -0.11718E-05 10672   0.165E-02    0.771E-03
DAV:  20    -0.516161554845E+03   -0.18150E-05   -0.14333E-06  8336   0.136E-02    0.489E-03
DAV:  21    -0.516161557441E+03   -0.25958E-05   -0.90096E-07  8192   0.100E-02    0.150E-03
DAV:  22    -0.516161557239E+03    0.20127E-06   -0.84825E-07  8144   0.101E-02
   1 F= -.51616156E+03 E0= -.51616156E+03  d E =-.101679E-41  mag=    64.0000
```

```
  FREE ENERGIE OF THE ION-ELECTRON SYSTEM (eV)
  ---------------------------------------------------
  free  energy   TOTEN  =      -516.16155724 eV

  energy  without entropy=     -516.16155724  energy(sigma->0) =     -516.16155724
 POSITION                                       TOTAL-FORCE (eV/Angst)
 -----------------------------------------------------------------------------------
    -16.09362      7.45560     -5.22468         0.003917     -0.006612     -0.001139
    -10.19154      0.93591     -8.70780         0.005869     -0.007693      0.001283
    -10.19154      0.93591     -5.22468         0.004525     -0.006106     -0.000520
    -10.19154      0.93591     -1.74156         0.003494     -0.005544      0.001404
    -10.19154      7.45560     -5.22468         0.005508     -0.005811     -0.001468
    -10.19154      7.45560     -1.74156         0.004776     -0.006795      0.000845
    -10.19154      7.45560      1.74156         0.005413     -0.005550     -0.001454
     -4.28946      0.93591     -1.74156         0.006085     -0.004737      0.002651
     -7.51470      5.58378      1.74156        -0.004401      0.007038     -0.001529
     -1.61262     -0.93591     -1.74156        -0.003701      0.008185      0.002686
     -7.51470      5.58378     -5.22468        -0.004579      0.007437     -0.001209
     -7.51470      5.58378     -1.74156        -0.005293      0.006185      0.000984
     -7.51470     -0.93591     -5.22468        -0.006064      0.006371     -0.001102
     -7.51470     -0.93591     -1.74156        -0.006401      0.007399      0.001386
    -13.41678      5.58378     -5.22468        -0.005430      0.006909     -0.000536
     -7.51470     -0.93591     -8.70780        -0.004047      0.005246      0.001426
    -10.46574      4.19575     -0.00000        -0.020128     -0.018259     -0.002782
     -4.56366     -2.32394     -3.48312        -0.055705     -0.040523     -0.056430
    -10.46574      4.19575     -6.96624        -0.004630     -0.006012      0.003580
    -10.46574      4.19575     -3.48312        -0.005866     -0.007125      0.001413
     -4.56366      4.19575      0.00000        -0.003773     -0.006121      0.000006
     -4.56366      4.19575      3.48312        -0.004925     -0.006657     -0.000093
    -10.46574     10.71545     -0.00000        -0.004699     -0.005773      0.000157
     -4.56366      4.19575     -3.48312        -0.004902     -0.006426      0.000012
     -7.24050      2.32394      0.00000         0.004712      0.006079     -0.000003
    -13.14258      8.84363     -3.48312         0.005867      0.006704     -0.000109
     -7.24050      2.32394     -6.96624         0.004778      0.006310      0.000158
     -7.24050      2.32394     -3.48312         0.005087      0.007022      0.000052
     -7.24050     -4.19575     -6.96624        -0.051844     -0.031520     -0.064155
    -13.14258      2.32394    -10.44936        -0.010332     -0.005443     -0.003310
    -13.14258      2.32394     -6.96624         0.003666      0.005537      0.001351
    -13.14258      2.32394     -3.48312         0.005191      0.006703      0.003485
     -5.91260     -3.27147     -5.23710         0.129943      0.095682      0.154838
    -11.80416      3.25985     -8.70780         0.008884      0.006979     -0.018715
    -11.80416      3.25985     -5.22468         0.001723      0.000735     -0.002345
    -11.80416      3.25985     -1.74156         0.008711      0.006722     -0.018635
     -5.90208      3.25985      1.74156        -0.001676      0.000105      0.001749
    -11.80416      9.77954     -1.74156        -0.000589     -0.000462     -0.000990
     -5.90208      3.25985     -5.22468         0.000350     -0.001453      0.000287
     -5.90208      3.25985     -1.74156        -0.000764     -0.000463     -0.001031
     -8.85312      0.00000      0.00000         0.001761     -0.001173     -0.001860
     -8.85312      0.00000    -10.44936         0.000255      0.000535      0.001219
     -8.85312      0.00000     -6.96624         0.000443      0.000510      0.001356
     -8.85312      0.00000     -3.48312         0.001887     -0.001226     -0.001736
     -2.95104      0.00000      0.00000        -0.006598     -0.008831     -0.001735
     -8.85312      6.51969     -3.48312         0.000136      0.000468      0.001103
     -8.85312      6.51969      0.00000         0.000001      0.000332      0.001148
     -2.95104      0.00000     -3.48312        -0.006633     -0.008879     -0.001693
 -----------------------------------------------------------------------------------
    total drift:                                0.000895     -0.001675     -0.000774
```

## Frequencies at the wave vectors that the supercell holds, in THz

(0.000, 0.500, 0.500): 1.39 1.39 1.50 1.50 2.46 2.46 2.86 2.86 3.96 3.96 6.12 6.12 7.84 7.84 8.83 8.83 9.90 9.90

(−0.250, 0.000, 0.500): 1.97 1.97 2.37 2.37 3.12 3.12 3.48 3.48 4.39 4.39 6.71 6.71 7.67 7.67 8.99 8.99 9.73 9.73

(−0.250, 0.500, 0.000): 2.03 2.03 2.45 2.45 2.84 2.84 3.61 3.61 4.34 4.34 6.74 6.74 7.66 7.66 9.04 9.04 9.67 9.67

(0.500, 0.000, 0.000): 2.36 2.36 2.67 2.67 3.33 3.33 3.84 3.84 5.83 5.83 6.28 6.28 7.64 7.64 8.81 8.81 9.83 9.83

(0.500, 0.500, 0.500): 2.47 2.47 2.86 2.86 2.92 2.92 4.03 4.03 5.72 5.72 6.36 6.36 7.65 7.65 8.82 8.82 9.73 9.73

Further known sources of error: the phonons' missing dipole–dipole term.
